# HSE06 in a strained film for F1-1: LiInAgAuI6

Its self-consistent runs, the preliminary ones and those for corrections included. Energies and band edges depend on the cutoff and k-points, and different programs and functionals share no zero. A gap that is reported also takes in k-points off these meshes
| Program | Functional | Cutoff (eV) | Cell | Å³/atom | k-points | Energy (eV) | Band edges on its mesh (eV) | Pressure (GPa) | Largest force (eV/Å) |
| --- | --- | --- | --- | --- | --- | --- | --- | --- | --- |
| Our DFT code | r2scan+rvv10 | 500 | Li2Ag2Au2In2I12 | 37.026 | 31 | −143477.96640 | 4.8666 6.9635 | −0.096 | 0.0009 |
| Our DFT code | r2scan+rvv10 | 500 | Li2Ag2Au2In2I12 | 37.398 | 31 | −143477.95778 | 4.7491 6.8454 | −0.219 | 0.0011 |
| Our DFT code | r2scan+rvv10 | 500 | Li2Ag2Au2In2I12 | 37.398 | 31 | −143477.95827 | 4.7455 6.8439 | −0.203 | 0.0007 |
| Our DFT code | r2scan+rvv10 | 500 | Li2Ag2Au2In2I12 | 37.398 | 31 | −143477.95848 | 4.7431 6.8478 | −0.216 | 0.0019 |
| Our DFT code | r2scan+rvv10 | 500 | Li2Ag2Au2In2I12 | 37.026 | 31 | −143477.96346 | 4.8719 6.9654 | −0.101 | 0.0012 |
| Our DFT code | r2scan+rvv10 | 500 | Li2Ag2Au2In2I12 | 37.026 | 31 | −143477.96261 | 4.8654 6.9640 | −0.096 | 0.0017 |
| Our DFT code | r2scan+rvv10 | 500 | Li2Ag2Au2In2I12 | 37.026 | 31 | −143477.96224 | 4.8640 6.9656 | −0.094 | 0.0020 |
| Our DFT code | r2scan+rvv10 | 500 | Li2Ag2Au2In2I12 | 36.870 | 31 | −143477.96625 | 4.9142 7.0111 | −0.032 | 0.0010 |
| Our DFT code | r2scan+rvv10 | 500 | Li2Ag2Au2In2I12 | 37.182 | 31 | −143477.96232 | 4.8187 6.9161 | −0.158 | 0.0014 |
| Our DFT code | r2scan+rvv10 | 500 | Li2Ag2Au2In2I12 | 36.877 | 31 | −143477.96618 | 4.9115 7.0087 | −0.034 | 0.0010 |
| Our DFT code | r2scan+rvv10 | 500 | Li2Ag2Au2In2I12 | 37.174 | 31 | −143477.96239 | 4.8214 6.9185 | −0.156 | 0.0014 |
| Our DFT code | hse06 | 500 | Li2Ag2Au2In2I12 | 37.026 | 5 | −143327.78272 | 4.3730 7.1786 |  |  |
| Our DFT code | r2scan+rvv10 | 500 | Li2Ag2Au2In2I12 | 36.877 | 7 | −143477.96527 | 4.9141 7.0087 |  |  |
| Our DFT code | r2scan+rvv10 | 500 | Li2Ag2Au2In2I12 | 37.026 | 7 | −143477.96549 | 4.8695 6.9635 |  |  |
| Our DFT code | r2scan+rvv10 | 500 | Li2Ag2Au2In2I12 | 37.174 | 10 | −143477.96192 | 4.8246 6.9185 |  |  |
| Our DFT code | hse06 | 500 | Li2Ag2Au2In2I12 | 36.877 | 5 | −143327.75938 | 4.4207 7.2290 |  |  |
| Our DFT code | hse06 | 500 | Li2Ag2Au2In2I12 | 37.026 | 5 | −143327.78240 | 4.3741 7.1841 |  |  |
| Our DFT code | hse06 | 500 | Li2Ag2Au2In2I12 | 37.174 | 5 | −143327.80157 | 4.3273 7.1394 |  |  |
